# Phonons of CdSeO3 in DFT: SrEuCdSe3O9

Calculated with VASP (r²SCAN+rVV10) and phonopy.

## The displacements

| Run | Atom | Displacement (Å) | Energy above the undisplaced cell (meV) | Restoring force over displacement (eV/Å²) | Electronic steps |
| --- | --- | --- | --- | --- | --- |
| 1 | O 1 | 0.0000 0.0000 −0.0200 | 2.31 | 8.640 | 9 |
| 2 | O 1 | −0.0109 −0.0140 −0.0092 | 6.00 | 27.389 | 9 |
| 3 | O 1 | −0.0109 0.0140 0.0092 | 2.90 | 10.462 | 9 |
| 4 | O 33 | −0.0109 −0.0140 −0.0092 | 2.41 | 8.855 | 9 |
| 5 | O 33 | 0.0000 0.0000 −0.0200 | 5.07 | 24.579 | 9 |
| 6 | Se 49 | −0.0109 −0.0140 −0.0092 | 7.42 | 34.516 | 9 |
| 7 | Se 49 | 0.0000 0.0000 −0.0200 | 7.15 | 34.608 | 9 |
| 8 | Cd 65 | 0.0000 0.0000 −0.0200 | 2.23 | 7.702 | 9 |
| 9 | Cd 65 | −0.0109 −0.0140 −0.0092 | 2.35 | 8.331 | 9 |
| 10 | Cd 65 | −0.0109 0.0140 0.0092 | 2.08 | 6.988 | 9 |
| 11 | O 1 | 0.0000 0.0000 0.0200 | 2.55 | 8.811 | 9 |
| 12 | O 1 | 0.0109 0.0140 0.0092 | 5.74 | 24.532 | 9 |
| 13 | O 1 | 0.0109 −0.0140 −0.0092 | 2.61 | 10.265 | 9 |
| 14 | O 33 | 0.0109 0.0140 0.0092 | 2.45 | 8.593 | 9 |
| 15 | O 33 | 0.0000 0.0000 0.0200 | 5.60 | 27.490 | 9 |
| 16 | Se 49 | 0.0109 0.0140 0.0092 | 7.11 | 31.347 | 9 |
| 17 | Se 49 | 0.0000 0.0000 0.0200 | 7.55 | 37.629 | 9 |
| 18 | Cd 65 | 0.0000 0.0000 0.0200 | 2.23 | 7.701 | 9 |
| 19 | Cd 65 | 0.0109 0.0140 0.0092 | 2.35 | 8.330 | 9 |
| 20 | Cd 65 | 0.0109 −0.0140 −0.0092 | 2.08 | 6.988 | 9 |

## The run that the report quotes

```
DAV:   3    -0.912801148675E+03    0.69733E-02   -0.14098E-01  1104   0.101E+00    0.113E+00
DAV:   4    -0.912799790607E+03    0.13581E-02   -0.98753E-03  1088   0.355E-01    0.420E-01
DAV:   5    -0.912799676900E+03    0.11371E-03   -0.47703E-03  1104   0.283E-01    0.906E-02
DAV:   6    -0.912799636385E+03    0.40515E-04   -0.67664E-04  1104   0.864E-02    0.337E-02
DAV:   7    -0.912799671889E+03   -0.35504E-04   -0.10859E-04  1088   0.275E-02    0.190E-02
DAV:   8    -0.912799680242E+03   -0.83523E-05   -0.15847E-05   808   0.176E-02    0.100E-02
DAV:   9    -0.912799681153E+03   -0.91183E-06   -0.21451E-06   504   0.631E-03
   1 F= -.91279968E+03 E0= -.91279968E+03  d E =-.307863E-27
```

```
  FREE ENERGIE OF THE ION-ELECTRON SYSTEM (eV)
  ---------------------------------------------------
  free  energy   TOTEN  =      -912.79968115 eV

  energy  without entropy=     -912.79968115  energy(sigma->0) =     -912.79968115
 POSITION                                       TOTAL-FORCE (eV/Angst)
 -----------------------------------------------------------------------------------
     -5.18791     -0.69489     -1.95319         0.004154     -0.003505     -0.008050
     -5.18791     -0.69489     -7.25636         0.006060      0.005342      0.007167
    -11.46592     -0.69489     -1.95319         0.005129     -0.004446     -0.005800
    -11.46592     -0.69489     -7.25636         0.003187     -0.003105     -0.005243
    -10.50712      0.69489     -9.90795        -0.009931      0.001204     -0.007117
    -10.50712      0.69489     -4.60478         0.000679      0.005422     -0.005459
     -4.22911      0.69489     -9.90795        -0.000258      0.006007     -0.003103
     -4.22911      0.69489     -4.60478        -0.014740      0.004144     -0.012409
     -8.32691      4.72238     -6.00157         0.013456     -0.004850      0.009243
     -8.32691      4.72238     -0.69840         0.000907      0.005936      0.003396
     -8.32691     -3.33260    -11.30474         0.004305     -0.000904      0.003984
     -8.32691     -3.33260     -6.00157         0.003064      0.005993      0.005894
     -7.36811      3.33260      1.95319         0.055458     -0.080512      0.098520
     -7.36811      3.33260     -3.34998        -0.003134      0.000243     -0.006286
     -7.36811     -4.72238     -3.34998        -0.004069     -0.002920      0.006369
     -7.36811     -4.72238     -8.65316        -0.004950     -0.002336      0.004638
     -7.36811      0.69489     -8.65316         0.055458      0.080512      0.098520
     -7.36811      0.69489     -3.34998        -0.003134     -0.000243     -0.006286
     -1.09010      0.69489     -8.65316        -0.004069      0.002920      0.006369
     -1.09010      0.69489     -3.34998        -0.004950      0.002336      0.004638
     -2.04890     -0.69489     -0.69840         0.003064     -0.005993      0.005894
     -2.04890     -0.69489     -6.00157         0.004305      0.000904      0.003984
     -8.32691     -0.69489     -0.69840         0.000907     -0.005936      0.003396
     -8.32691     -0.69489     -6.00157         0.013456      0.004850      0.009243
     -4.22911     -4.72238     -4.60478        -0.009931     -0.001204     -0.007117
     -4.22911     -4.72238     -9.90795         0.000679     -0.005422     -0.005459
     -4.22911      3.33260      0.69840        -0.000258     -0.006007     -0.003103
     -4.22911      3.33260     -4.60478        -0.014740     -0.004144     -0.012409
     -5.18791     -3.33260    -12.55954         0.003187      0.003105     -0.005243
     -5.18791     -3.33260     -7.25636         0.005129      0.004446     -0.005800
     -5.18791      4.72238     -7.25636         0.006060     -0.005342      0.007167
     -5.18791      4.72238     -1.95319         0.004154      0.003505     -0.008050
     -5.71585     -2.01375     -4.22671        -0.000290      0.002511     -0.006965
     -5.71585     -2.01375     -9.52988         0.001705     -0.003521     -0.000180
     -5.71585      6.04124      1.07646         0.001705      0.003521     -0.000180
     -5.71585      6.04124     -4.22671        -0.000290     -0.002511     -0.006965
     -9.97917      2.01375     -6.87830         0.004800      0.000000      0.003320
     -9.97917      2.01375     -1.57512        -0.003328     -0.000000     -0.012155
     -3.70116      2.01375     -6.87830        -0.002266      0.000000      0.007806
     -3.70116      2.01375     -1.57512        -0.000774      0.000000     -0.010986
     -2.57685     -2.01375     -3.72805        -0.001889      0.005638      0.001859
     -2.57685     -2.01375     -9.03123        -0.000521     -0.000303      0.003070
     -8.85486     -2.01375     -3.72805        -0.000521      0.000303      0.003070
     -8.85486     -2.01375     -9.03123        -0.001889     -0.005638      0.001859
     -6.84017      2.01375     -6.37964        -0.154775      0.000000      0.463946
     -6.84017      2.01375     -1.07646         0.002688     -0.000000     -0.015591
     -6.84017     -6.04124    -11.68281        -0.001273     -0.000000      0.006050
     -6.84017     -6.04124     -6.37964         0.000151      0.000000      0.002358
     -6.44045      2.01375     -8.02424         0.015611     -0.000000     -0.752527
     -6.44045      2.01375     -2.74107        -0.000284      0.000000      0.022982
     -6.44045     -6.04124    -13.34742        -0.002819     -0.000000     -0.002122
     -6.44045     -6.04124     -8.04424        -0.003282     -0.000000      0.002392
     -2.97656     -2.01375    -10.69583         0.004163      0.004897      0.002815
     -2.97656     -2.01375     -5.39265         0.005761     -0.006027      0.002859
     -9.25457     -2.01375    -10.69583         0.005761      0.006027      0.002859
     -9.25457     -2.01375     -5.39265         0.004163     -0.004897      0.002815
     -9.57946      2.01375      0.08948         0.009419      0.000000      0.008085
     -9.57946      2.01375     -5.21369        -0.025275      0.000000      0.003039
     -3.30145      2.01375      0.08948        -0.009571      0.000000      0.007980
     -3.30145      2.01375     -5.21369         0.010378     -0.000000      0.003069
     -6.11557     -2.01375     -2.56211         0.004791     -0.000159      0.003823
     -6.11557     -2.01375     -7.86528        -0.005476     -0.001177     -0.008775
     -6.11557      6.04124      2.74107        -0.005476      0.001177     -0.008775
     -6.11557      6.04124     -2.56211         0.004791      0.000159      0.003823
      0.00000      0.00000      0.00000         0.002227      0.001941      0.000225
      0.00000      0.00000     -5.30317        -0.000719     -0.001524      0.000003
     -6.27801      0.00000      0.00000        -0.007327      0.022479      0.028065
     -6.27801      0.00000     -5.30317         0.006109     -0.044759      0.029884
     -9.41701     -0.00000     -7.95476         0.012698      0.003298     -0.013580
     -9.41701     -0.00000     -2.65159        -0.001529      0.000254      0.004253
     -3.13901      0.00000     -7.95476        -0.000005     -0.000415     -0.005230
     -3.13901      0.00000     -2.65159         0.001284     -0.001452      0.003310
     -3.13901     -4.02749     -2.65159         0.012698     -0.003298     -0.013580
     -3.13901     -4.02749     -7.95476        -0.001529     -0.000254      0.004253
     -3.13901      4.02749      2.65159        -0.000005      0.000415     -0.005230
     -3.13901      4.02749     -2.65159         0.001284      0.001452      0.003310
     -6.27801     -4.02749     -5.30317         0.002227     -0.001941      0.000225
     -6.27801     -4.02749    -10.60635        -0.000719      0.001524      0.000003
     -6.27801      4.02749      0.00000        -0.007327     -0.022479      0.028065
     -6.27801      4.02749     -5.30317         0.006109      0.044759      0.029884
 -----------------------------------------------------------------------------------
    total drift:                                0.000014     -0.000004      0.000089
```

## Frequencies at the wave vectors that the supercell holds, in THz

(0.500, 0.500, 0.000): 1.88 1.88 2.26 2.26 2.55 2.55 2.58 2.58 2.88 2.88 3.28 3.28 3.48 3.48 4.18 4.18 4.56 4.56 4.84 4.84 4.91 4.91 5.15 5.15 5.82 5.82 7.28 7.28 7.75 7.75 7.84 7.84 7.88 7.88 9.85 9.85 10.16 10.16 11.35 11.35 12.70 12.70 13.19 13.19 13.86 13.86 14.02 14.02 20.60 20.60 20.93 20.93 21.07 21.07 21.76 21.76 23.53 23.53 23.96 23.96

(0.500, 0.000, 0.500): 1.99 1.99 2.05 2.05 2.46 2.46 2.60 2.60 3.04 3.04 3.13 3.13 3.92 3.92 4.26 4.26 4.72 4.72 4.84 4.84 5.01 5.01 5.08 5.08 6.10 6.10 6.26 6.26 7.46 7.46 7.84 7.84 8.90 8.90 8.94 8.94 10.69 10.69 11.01 11.01 12.54 12.54 13.40 13.40 13.89 13.89 14.19 14.19 20.22 20.22 20.58 20.58 22.02 22.02 22.20 22.20 23.54 23.54 23.80 23.80

(0.000, 0.500, 0.500): 2.17 2.17 2.17 2.17 2.49 2.49 2.49 2.49 3.25 3.25 3.25 3.25 4.00 4.00 4.00 4.00 4.54 4.54 4.54 4.54 4.84 4.84 4.84 4.84 6.35 6.35 6.35 6.35 7.42 7.42 7.42 7.42 9.74 9.74 9.74 9.74 10.84 10.84 10.84 10.84 12.60 12.60 12.60 12.60 14.32 14.32 14.32 14.32 20.65 20.65 20.65 20.65 21.26 21.26 21.26 21.26 23.69 23.69 23.69 23.69
